# Searches of neighbouring compositions: Ba4SnW3O14

DFT here is VASP in r²SCAN+rVV10. “The potential” is a learned interatomic potential.

Ba5SnW3O15, as DFT relaxed it:
P1; a 7.771, b 9.310, c 11.018, α 106.7, β 92.5, γ 102.3
Ba 0.073 0.292 0.877
Ba 0.601 0.368 0.087
Ba 0.753 0.993 0.576
Ba 0.628 0.356 0.444
Ba 0.371 0.642 0.552
Ba 0.932 0.696 0.758
Ba 0.078 0.329 0.247
Ba 0.740 0.953 0.212
Ba 0.243 0.011 0.427
Ba 0.409 0.660 0.908
Sn 0.363 0.041 0.772
Sn 0.033 0.699 0.106
W 0.712 0.998 0.908
W 0.621 0.351 0.764
W 0.049 0.328 0.565
W 0.941 0.673 0.432
W 0.381 0.664 0.244
W 0.289 0.019 0.105
O 0.810 0.314 0.656
O 0.629 0.167 0.856
O 0.829 0.152 0.050
O 0.486 0.155 0.638
O 0.524 0.874 0.753
O 0.796 0.460 0.896
O 0.076 0.168 0.623
O 0.887 0.998 0.803
O 0.262 0.175 0.046
O 0.431 0.362 0.861
O 0.163 0.651 0.336
O 0.992 0.498 0.508
O 0.149 0.486 0.719
O 0.827 0.498 0.297
O 0.882 0.193 0.421
O 0.117 0.798 0.568
O 0.415 0.496 0.289
O 0.245 0.330 0.477
O 0.582 0.501 0.698
O 0.753 0.677 0.528
O 0.490 0.981 0.005
O 0.296 0.830 0.191
O 0.502 0.822 0.383
O 0.156 0.827 0.978
O 0.196 0.535 0.087
O 0.462 0.124 0.243
O 0.738 0.825 0.945
O 0.551 0.661 0.135
O 0.913 0.831 0.372
O 0.099 0.029 0.201
Ba has 8 to 10 O at 2.63–3.20 Å; Sn has 3 O at 2.15–2.22 Å; W has 5 or 6 O at 1.80–2.14 Å, not counting longer bonds.

The relaxation of Ba5SnW3O15 on the coarser k-mesh, printed by the script:
step   energy/eV  volume/Å³  force/(eV/Å)  pressure/GPa  cycles
   1  -949.74011    735.861        0.3022         1.215      13
   2  -949.71935    750.668         0.308        -0.169      15
   3  -949.76529    743.808        0.0528        -0.288      13
   4  -949.76951    742.537        0.0845        -0.189      13
   5  -949.77549    741.386         0.027         0.035      13

VASP's OSZICAR for Ba5SnW3O15, on the final 3×3×2 k-mesh:
       N       E                     dE             d eps       ncg     rms          rms(c)
DAV:   1    -0.949866629492E+03   -0.94987E+03   -0.15409E+01  8696   0.197E+01    0.829E+01
DAV:   2    -0.949766715153E+03    0.99914E-01   -0.14705E+00  9920   0.906E+00    0.671E+01
DAV:   3    -0.949922142636E+03   -0.15543E+00   -0.95468E-01  9336   0.457E+00    0.628E+01
DAV:   4    -0.949769189986E+03    0.15295E+00   -0.38190E-01  9496   0.318E+00    0.122E+00
DAV:   5    -0.949777506331E+03   -0.83163E-02   -0.86213E-02  9920   0.133E+00    0.132E+00
DAV:   6    -0.949777112011E+03    0.39432E-03   -0.77777E-03  9752   0.573E-01    0.578E-01
DAV:   7    -0.949776874729E+03    0.23728E-03   -0.31999E-03  9752   0.353E-01    0.273E-01
DAV:   8    -0.949776857181E+03    0.17548E-04   -0.57263E-04  8272   0.145E-01    0.960E-02
DAV:   9    -0.949776791570E+03    0.65611E-04   -0.27234E-04  6624   0.115E-01    0.587E-02
DAV:  10    -0.949776784716E+03    0.68543E-05   -0.49547E-05  5432   0.537E-02
   1 F= -.94977678E+03 E0= -.94977678E+03  d E =-.157655E-37

Ba3SnW2O10, as DFT relaxed it:
P-1; a 5.875, b 7.762, c 11.935, α 93.4, β 101.3, γ 111.0
Ba 2i 0.672 0.781 0.516
Ba 2i 0.978 0.109 0.831
Ba 2i 0.663 0.294 0.035
Sn 2i 0.991 0.550 0.360
W 2i 0.285 0.421 0.192
W 2i 0.333 0.901 0.698
O 2i 0.078 0.710 0.758
O 2i 0.338 0.523 0.353
O 2i 0.827 0.312 0.442
O 2i 0.568 0.753 0.742
O 2i 0.882 0.426 0.862
O 2i 0.563 0.558 0.146
O 2i 0.457 0.023 0.847
O 2i 0.876 0.766 0.936
O 2i 0.880 0.985 0.355
O 2i 0.580 0.039 0.631
Ba has 8 or 9 O at 2.62–3.13 Å; Sn has 4 O at 2.14–2.40 Å; W has 5 or 6 O at 1.81–2.11 Å, not counting longer bonds.

The relaxation of Ba3SnW2O10 on the coarser k-mesh, printed by the script:
step   energy/eV  volume/Å³  force/(eV/Å)  pressure/GPa  cycles
   1  -628.47587    489.077        0.2572         1.275      12
   2  -628.47254    498.919        0.2316        -0.105      15
   3  -628.49859    494.598        0.0631        -0.169      13
   4  -628.49739    493.615        0.0668        -0.064      15
   5   -628.5025    493.323        0.0167         0.064      13

VASP's OSZICAR for Ba3SnW2O10, on the final 5×3×2 k-mesh:
       N       E                     dE             d eps       ncg     rms          rms(c)
DAV:   1    -0.628655589361E+03   -0.62866E+03   -0.10741E+01  9832   0.205E+01    0.694E+01
DAV:   2    -0.628487905410E+03    0.16768E+00   -0.11604E+00 10880   0.104E+01    0.530E+01
DAV:   3    -0.628602018698E+03   -0.11411E+00   -0.60899E-01 10160   0.374E+00    0.299E+01
DAV:   4    -0.628494092601E+03    0.10793E+00   -0.23726E-01 10424   0.260E+00    0.617E-01
DAV:   5    -0.628499336717E+03   -0.52441E-02   -0.47881E-02 10648   0.129E+00    0.598E-01
DAV:   6    -0.628499227176E+03    0.10954E-03   -0.53948E-03 10728   0.531E-01    0.311E-01
DAV:   7    -0.628499131499E+03    0.95677E-04   -0.24104E-03 10440   0.394E-01    0.300E-01
DAV:   8    -0.628499035622E+03    0.95877E-04   -0.45129E-04  9712   0.183E-01    0.217E-01
DAV:   9    -0.628498951184E+03    0.84438E-04   -0.34094E-04  7936   0.131E-01    0.473E-02
DAV:  10    -0.628498935867E+03    0.15317E-04   -0.51841E-05  6536   0.625E-02    0.210E-02
DAV:  11    -0.628498927146E+03    0.87211E-05   -0.72568E-06  4736   0.414E-02
   1 F= -.62849893E+03 E0= -.62849893E+03  d E =-.129224E-10

Ba6SnW4O19, as DFT relaxed it:
P1; a 7.065, b 7.394, c 10.883, α 100.8, β 101.1, γ 115.2
Ba 0.048 0.081 0.215
Ba 0.969 0.913 0.832
Ba 0.555 0.179 0.703
Ba 0.442 0.891 0.314
Ba 0.184 0.521 0.703
Ba 0.896 0.499 0.331
Sn 0.424 0.434 0.067
W 0.956 0.974 0.519
W 0.004 0.492 0.008
W 0.518 0.982 0.011
W 0.569 0.583 0.514
O 0.311 0.587 0.463
O 0.904 0.699 0.575
O 0.133 0.932 0.427
O 0.925 0.545 0.853
O 0.688 0.118 0.189
O 0.556 0.542 0.672
O 0.329 0.122 0.055
O 0.717 0.899 0.981
O 0.003 0.695 0.133
O 0.712 0.921 0.602
O 0.174 0.443 0.155
O 0.914 0.170 0.458
O 0.513 0.329 0.416
O 0.369 0.922 0.833
O 0.166 0.139 0.675
O 0.734 0.274 0.981
O 0.330 0.747 0.040
O 0.685 0.725 0.377
O 0.138 0.347 0.913
Ba has 6 to 9 O at 2.54–3.09 Å; Sn has 3 O at 2.08–2.19 Å; W has 5 or 6 O at 1.81–2.18 Å, not counting longer bonds; W–W contacts of 3.00 Å.

The relaxation of Ba6SnW4O19 on the coarser k-mesh, printed by the script:
step   energy/eV  volume/Å³  force/(eV/Å)  pressure/GPa  cycles
   1  -595.01749    478.543        0.2754         1.006      11
   2  -594.99392    488.174        0.2273        -0.446      12
   3  -595.03067    482.232        0.0719        -0.213      13
   4  -595.02969    481.442        0.1001        -0.183      12
   5  -595.03474    481.371        0.0309        -0.004      12

VASP's OSZICAR for Ba6SnW4O19, on the final 4×4×3 k-mesh:
       N       E                     dE             d eps       ncg     rms          rms(c)
DAV:   1    -0.595556141119E+03   -0.59556E+03   -0.93612E+00 14272   0.156E+01    0.893E+01
DAV:   2    -0.595035422148E+03    0.52072E+00   -0.16205E+00 15112   0.795E+00    0.488E+01
DAV:   3    -0.595081992031E+03   -0.46570E-01   -0.32221E-01 16008   0.439E+00    0.994E+00
DAV:   4    -0.595052212370E+03    0.29780E-01   -0.84019E-02 15260   0.219E+00    0.143E+00
DAV:   5    -0.595054113142E+03   -0.19008E-02   -0.31677E-02 15476   0.751E-01    0.870E-01
DAV:   6    -0.595053746975E+03    0.36617E-03   -0.30380E-03 15326   0.435E-01    0.295E-01
DAV:   7    -0.595053760895E+03   -0.13920E-04   -0.80826E-04 14620   0.137E-01    0.114E-01
DAV:   8    -0.595053729720E+03    0.31175E-04   -0.22369E-04 13260   0.126E-01    0.406E-02
DAV:   9    -0.595053716420E+03    0.13300E-04   -0.40346E-05  9796   0.589E-02    0.437E-02
DAV:  10    -0.595053705041E+03    0.11379E-04   -0.10772E-05  7190   0.353E-02    0.431E-02
DAV:  11    -0.595053705538E+03   -0.49723E-06   -0.51223E-06  6876   0.310E-02
   1 F= -.59505371E+03 E0= -.59505371E+03  d E =-.759345E-12

Ba2SnW2O9, as DFT relaxed it:
Cc; a 10.860, b 9.621, c 8.779, α 90.0, β 102.8, γ 90.0
Ba 4a 0.313 0.437 0.255
Ba 4a 0.992 0.609 0.996
Sn 4a 0.642 0.449 0.738
W 4a 0.900 0.258 0.093
W 4a 0.104 0.735 0.408
O 4a 0.972 0.833 0.781
O 4a 0.056 0.155 0.727
O 4a 0.085 0.656 0.605
O 4a 0.261 0.648 0.038
O 4a 0.028 0.902 0.515
O 4a 0.767 0.726 0.980
O 4a 0.851 0.584 0.664
O 4a 0.905 0.696 0.384
O 4a 0.109 0.429 0.812
Ba has 9 or 10 O at 2.66–3.17 Å; Sn has 3 O at 2.12–2.26 Å; W has 4 or 5 O at 1.77–2.12 Å, not counting longer bonds; W–W contacts of 3.02 Å.

The relaxation of Ba2SnW2O9 on the coarser k-mesh, printed by the script:
step   energy/eV  volume/Å³  force/(eV/Å)  pressure/GPa  cycles
   1  -547.97581     446.62        0.2296         0.959      13
   2  -547.94428    437.737        0.2217         1.935      12
   3  -547.98864     449.47        0.1878        -0.458      14
   4  -547.99892    447.233        0.0382             0      12

VASP's OSZICAR for Ba2SnW2O9, on the final 3×3×3 k-mesh:
       N       E                     dE             d eps       ncg     rms          rms(c)
DAV:   1    -0.548739778126E+03   -0.54874E+03   -0.90280E+00  5520   0.167E+01    0.857E+01
DAV:   2    -0.547958628287E+03    0.78115E+00   -0.19840E+00  5792   0.109E+01    0.510E+01
DAV:   3    -0.548041209257E+03   -0.82581E-01   -0.45613E-01  6032   0.699E+00    0.683E+00
DAV:   4    -0.547996416741E+03    0.44793E-01   -0.12702E-01  5760   0.334E+00    0.697E-01
DAV:   5    -0.547998682934E+03   -0.22662E-02   -0.60044E-02  6008   0.152E+00    0.102E+00
DAV:   6    -0.547998075253E+03    0.60768E-03   -0.87572E-03  5752   0.918E-01    0.241E-01
DAV:   7    -0.547998122242E+03   -0.46989E-04   -0.22389E-03  5856   0.311E-01    0.183E-01
DAV:   8    -0.547997938543E+03    0.18370E-03   -0.63699E-04  5224   0.254E-01    0.554E-02
DAV:   9    -0.547997947052E+03   -0.85082E-05   -0.22143E-04  5024   0.871E-02    0.374E-02
DAV:  10    -0.547997924179E+03    0.22873E-04   -0.90696E-06  2776   0.418E-02    0.174E-02
DAV:  11    -0.547997920151E+03    0.40277E-05   -0.46553E-06  2720   0.338E-02
   1 F= -.54799792E+03 E0= -.54799792E+03  d E =-.515403E-26

SnO2, as DFT relaxed it:
P42/mnm; a 4.747, b 4.747, c 3.201, α 90.0, β 90.0, γ 90.0
Sn 2a 0.500 0.500 0.500
O 4f 0.194 0.806 0.500
Sn has 6 O at 2.05–2.06 Å.

The relaxation of SnO2 on the coarser k-mesh, printed by the script:
step  energy/eV  volume/Å³  force/(eV/Å)  pressure/GPa  cycles
   1  -83.33598     72.544         0.046        -0.988       8
   2  -83.33777      72.13        0.0026         0.104       9

VASP's OSZICAR for SnO2, on the final 7×5×5 k-mesh:
       N       E                     dE             d eps       ncg     rms          rms(c)
DAV:   1    -0.833416148741E+02   -0.83342E+02   -0.18759E+00  4016   0.265E+01    0.229E+00
DAV:   2    -0.833385747017E+02    0.30402E-02   -0.94885E-02  3664   0.938E+00    0.171E+00
DAV:   3    -0.833402067233E+02   -0.16320E-02   -0.10046E-02  3616   0.102E+00    0.632E-01
DAV:   4    -0.833404469139E+02   -0.24019E-03   -0.78772E-04  3856   0.850E-01    0.641E-02
DAV:   5    -0.833404718784E+02   -0.24964E-04   -0.13516E-04  3952   0.106E-01    0.181E-02
DAV:   6    -0.833404690426E+02    0.28358E-05   -0.40354E-06  3344   0.113E-01    0.560E-03
DAV:   7    -0.833404681976E+02    0.84496E-06   -0.51600E-07  2208   0.148E-02
   1 F= -.83340468E+02 E0= -.83340468E+02  d E =-.139619E-38

The lowest states of the two searches for Ba5SnW4O18, in the potential:
group  atoms  Å³/atom  meV/atom
P1        56    15.14       0.0
P1        56    15.19       0.2
P1        28    15.23       1.0
P1        28    15.22       1.0
P1        28    15.14       1.0
P1        28    15.14       1.0
P1        56    15.18       1.1
C2        56    15.11       3.4
P1        56    15.11       6.4
P1        56    14.75       7.9
P1        28    15.22       8.0
Pc        56    14.29       9.0

The lowest of them:
P1; a 7.832, b 10.154, c 11.514, α 81.2, β 72.8, γ 76.8
Ba 0.785 0.498 0.747
Ba 0.041 0.975 0.498
Ba 0.086 0.124 0.839
Ba 0.971 0.892 0.161
Ba 0.748 0.345 0.400
Ba 0.331 0.573 0.609
Ba 0.286 0.482 0.247
Ba 0.539 0.978 0.000
Ba 0.499 0.908 0.625
Ba 0.862 0.568 0.079
Sn 0.469 0.113 0.317
Sn 0.362 0.356 0.894
W 0.942 0.796 0.799
W 0.154 0.174 0.204
W 0.883 0.670 0.444
W 0.158 0.301 0.542
W 0.445 0.772 0.300
W 0.675 0.169 0.709
W 0.376 0.691 0.946
W 0.670 0.290 0.042
O 0.763 0.792 0.731
O 0.188 0.209 0.374
O 0.064 0.674 0.509
O 0.003 0.439 0.471
O 0.935 0.627 0.290
O 0.134 0.370 0.682
O 0.147 0.841 0.696
O 0.888 0.253 0.642
O 0.385 0.828 0.450
O 0.958 0.106 0.294
O 0.016 0.616 0.824
O 0.049 0.350 0.188
O 0.807 0.850 0.422
O 0.232 0.119 0.589
O 0.829 0.022 0.769
O 0.693 0.120 0.562
O 0.681 0.620 0.547
O 0.370 0.355 0.462
O 0.262 0.760 0.240
O 0.610 0.223 0.902
O 0.570 0.693 0.998
O 0.494 0.452 0.985
O 0.432 0.640 0.795
O 0.652 0.366 0.179
O 0.646 0.819 0.193
O 0.413 0.226 0.152
O 0.890 0.839 0.953
O 0.463 0.101 0.781
O 0.525 0.594 0.334
O 0.539 0.357 0.709
O 0.291 0.869 0.925
O 0.774 0.114 0.070
O 0.329 0.997 0.254
O 0.181 0.113 0.060
O 0.181 0.637 0.054
O 0.867 0.351 0.946
Ba has 8 to 11 O at 2.62–3.22 Å; Sn has 3 O at 2.10–2.17 Å; W has 4 to 6 O at 1.79–2.14 Å, not counting any longer bonds.

The lowest states of the two searches for Ba3SnW2O10, in the potential:
group  atoms  Å³/atom  meV/atom
P-1       32    15.28       0.0
P-1       32    15.28       0.0
Cc        32    15.50       2.5
Cc        32    15.51       2.5
Pc        32    15.56       2.9
Pc        32    15.56       2.9
P1        16    15.52       3.3
P1        16    15.52       3.3
P1        32    15.59       4.7
Cc        32    15.57       4.7
P1        32    15.59       5.5
P1        32    15.59       5.5

The lowest of them:
P-1; a 5.853, b 7.750, c 11.897, α 93.2, β 101.3, γ 111.1
Ba 2i 0.671 0.778 0.517
Ba 2i 0.976 0.108 0.831
Ba 2i 0.663 0.294 0.035
Sn 2i 0.989 0.547 0.359
W 2i 0.285 0.421 0.191
W 2i 0.333 0.904 0.697
O 2i 0.078 0.711 0.759
O 2i 0.339 0.523 0.354
O 2i 0.829 0.310 0.442
O 2i 0.570 0.753 0.741
O 2i 0.883 0.427 0.862
O 2i 0.564 0.558 0.146
O 2i 0.458 0.024 0.847
O 2i 0.875 0.766 0.937
O 2i 0.881 0.983 0.356
O 2i 0.580 0.040 0.631
Ba has 8 or 9 O at 2.61–3.10 Å; Sn has 4 O at 2.13–2.42 Å; W has 5 or 6 O at 1.80–2.12 Å, not counting longer bonds.

The lowest states of the two searches for Ba6SnW4O19, in the potential:
group  atoms  Å³/atom  meV/atom
P1        30    15.95       0.0
P1        30    15.98       2.2
P1        60    15.62       3.8
P1        60    15.71       4.6
P1        60    15.80       5.3
P1        60    15.81       5.7
P1        60    17.44      28.0
P1        30    16.77      29.4
P1        60    16.42      30.9
P1        30    16.47      31.0
P1        30    16.56      31.1
P1        60    17.98      31.9

The lowest of them:
P1; a 7.049, b 7.372, c 10.866, α 100.8, β 101.1, γ 115.1
Ba 0.049 0.082 0.215
Ba 0.970 0.914 0.830
Ba 0.556 0.180 0.705
Ba 0.442 0.889 0.313
Ba 0.184 0.522 0.703
Ba 0.894 0.499 0.330
Sn 0.421 0.431 0.066
W 0.957 0.974 0.518
W 0.003 0.492 0.008
W 0.518 0.981 0.011
W 0.569 0.584 0.514
O 0.310 0.585 0.462
O 0.906 0.699 0.575
O 0.134 0.931 0.426
O 0.926 0.545 0.854
O 0.687 0.117 0.189
O 0.557 0.543 0.672
O 0.326 0.120 0.056
O 0.718 0.901 0.981
O 0.004 0.695 0.133
O 0.712 0.922 0.602
O 0.174 0.443 0.155
O 0.914 0.169 0.457
O 0.516 0.331 0.418
O 0.370 0.923 0.834
O 0.165 0.139 0.674
O 0.733 0.275 0.982
O 0.330 0.746 0.040
O 0.686 0.724 0.377
O 0.136 0.345 0.912
Ba has 6 to 9 O at 2.54–3.10 Å; Sn has 3 O at 2.07–2.18 Å; W has 5 or 6 O at 1.80–2.13 Å, not counting longer bonds; W–W contacts of 3.00 Å.

The lowest states of the two searches for Ba2SnW2O9, in the potential:
group  atoms  Å³/atom  meV/atom
Cc        28    15.95       0.0
P21       28    15.67       0.4
P1        28    15.65       3.1
P1        28    15.20       5.1
P1        28    15.20       5.1
P1        28    15.23       5.2
P1        28    15.23       5.3
P1        28    15.08       5.7
P1        28    15.08       5.7
P1        56    15.22       6.2
P1        56    15.32       6.4
P1        28    15.81       6.8

The lowest of them:
Cc; a 10.854, b 9.596, c 8.811, α 90.0, β 103.3, γ 90.0
Ba 4a 0.314 0.437 0.256
Ba 4a 0.993 0.608 0.995
Sn 4a 0.641 0.449 0.736
W 4a 0.901 0.257 0.092
W 4a 0.103 0.736 0.408
O 4a 0.974 0.832 0.782
O 4a 0.052 0.153 0.728
O 4a 0.087 0.656 0.605
O 4a 0.262 0.648 0.039
O 4a 0.025 0.902 0.516
O 4a 0.764 0.719 0.980
O 4a 0.854 0.584 0.663
O 4a 0.904 0.694 0.384
O 4a 0.111 0.427 0.812
Ba has 9 or 10 O at 2.67–3.16 Å; Sn has 3 O at 2.10–2.25 Å; W has 4 O at 1.76–1.94 Å, not counting longer bonds; W–W contacts of 3.02 Å.

The lowest states of the two searches for Ba5SnW3O15, in the potential:
group  atoms  Å³/atom  meV/atom
P1        48    15.33       0.0
P1        48    15.33       0.0
P1        48    15.31       1.2
P1        48    15.31       1.2
P-1       48    15.28       1.2
P-1       48    15.28       1.2
P1        48    15.37       1.6
P1        48    15.38       1.6
P1        48    15.32       1.8
P1        48    15.32       1.8
P1        48    15.34       2.3
P1        48    15.30       3.0

The lowest of them:
P1; a 7.757, b 9.283, c 10.986, α 106.7, β 92.5, γ 102.2
Ba 0.073 0.292 0.877
Ba 0.600 0.368 0.087
Ba 0.752 0.994 0.576
Ba 0.630 0.356 0.446
Ba 0.369 0.641 0.552
Ba 0.932 0.695 0.757
Ba 0.078 0.330 0.248
Ba 0.739 0.953 0.212
Ba 0.242 0.010 0.427
Ba 0.409 0.661 0.908
Sn 0.365 0.041 0.773
Sn 0.035 0.699 0.106
W 0.713 0.998 0.908
W 0.621 0.352 0.765
W 0.050 0.328 0.565
W 0.939 0.673 0.431
W 0.382 0.664 0.245
W 0.289 0.019 0.106
O 0.810 0.313 0.656
O 0.629 0.167 0.856
O 0.831 0.153 0.050
O 0.486 0.154 0.637
O 0.524 0.874 0.753
O 0.796 0.460 0.896
O 0.076 0.167 0.623
O 0.886 0.997 0.802
O 0.263 0.175 0.046
O 0.431 0.362 0.862
O 0.163 0.651 0.336
O 0.991 0.498 0.509
O 0.150 0.486 0.718
O 0.827 0.497 0.297
O 0.882 0.193 0.421
O 0.115 0.797 0.567
O 0.416 0.496 0.290
O 0.246 0.330 0.476
O 0.583 0.501 0.698
O 0.751 0.676 0.527
O 0.491 0.980 0.006
O 0.296 0.831 0.191
O 0.502 0.823 0.383
O 0.156 0.826 0.978
O 0.196 0.535 0.086
O 0.462 0.125 0.244
O 0.739 0.826 0.945
O 0.551 0.662 0.135
O 0.911 0.831 0.371
O 0.098 0.029 0.201
Ba has 8 to 10 O at 2.63–3.17 Å; Sn has 3 O at 2.13–2.21 Å; W has 5 or 6 O at 1.80–2.15 Å, not counting longer bonds.

The lowest states of the two searches for Ba5Sn2W4O19, in the potential:
group  atoms  Å³/atom  meV/atom
P1        60    17.64       0.0
P1        60    17.41       0.0
P1        60    17.12       6.1
P1        60    17.20       7.0
P1        60    17.68       8.6
P1        60    17.24       8.9
P1        60    17.51      10.9
P1        60    17.72      12.4
P1        60    17.65      18.0
P1        60    17.12      20.6
P1        60    17.54      20.7
P1        60    17.46      20.7

The lowest of them:
P1; a 10.309, b 10.405, c 10.961, α 71.2, β 77.8, γ 73.6
Ba 0.014 0.269 0.710
Ba 0.076 0.872 0.186
Ba 0.717 0.586 0.831
Ba 0.119 0.387 0.281
Ba 0.712 0.980 0.732
Ba 0.309 0.853 0.763
Ba 0.721 0.695 0.175
Ba 0.087 0.666 0.601
Ba 0.739 0.249 0.346
Ba 0.324 0.368 0.887
Sn 0.390 0.739 0.375
Sn 0.698 0.200 0.963
Sn 0.434 0.076 0.259
Sn 0.652 0.354 0.666
W 0.435 0.978 0.997
W 0.088 0.030 0.444
W 0.862 0.575 0.458
W 0.418 0.537 0.119
W 0.985 0.346 0.006
W 0.008 0.644 0.921
W 0.371 0.250 0.562
W 0.625 0.827 0.509
O 0.109 0.208 0.958
O 0.953 0.278 0.180
O 0.177 0.649 0.823
O 0.904 0.754 0.796
O 0.311 0.386 0.640
O 0.340 0.325 0.399
O 0.583 0.378 0.852
O 0.657 0.683 0.431
O 0.192 0.847 0.384
O 0.811 0.721 0.557
O 0.784 0.175 0.780
O 0.222 0.109 0.323
O 0.949 0.010 0.385
O 0.002 0.192 0.484
O 0.391 0.130 0.064
O 0.603 0.863 0.972
O 0.572 0.497 0.191
O 0.376 0.383 0.120
O 0.829 0.465 0.375
O 0.913 0.704 0.312
O 0.113 0.920 0.605
O 0.444 0.868 0.475
O 0.297 0.907 0.999
O 0.450 0.091 0.834
O 0.447 0.634 0.953
O 0.273 0.631 0.202
O 0.033 0.488 0.498
O 0.793 0.466 0.635
O 0.832 0.321 0.958
O 0.104 0.453 0.032
O 0.991 0.753 0.023
O 0.013 0.477 0.826
O 0.550 0.175 0.557
O 0.267 0.125 0.636
O 0.457 0.882 0.204
O 0.573 0.824 0.680
O 0.859 0.552 0.017
O 0.674 0.979 0.412
Ba has 6 to 9 O at 2.57–3.14 Å; Sn has 3 O at 2.02–2.23 Å; W has 4 to 6 O at 1.74–2.14 Å, not counting any longer bonds; W–W contacts of 3.00 Å.
